# A search for the first reaction for S1: EuAs3W3O18

Its self-consistent runs, the preliminary ones and those for corrections included. Energies and band edges depend on the program, functional, cutoff and k-points. VASP's pressures are less well converged than its energies
| Program | Functional | Cutoff (eV) | Cell | Å³/atom | k-points | Energy (eV) | Pressure (GPa) | Largest force (eV/Å) |
| --- | --- | --- | --- | --- | --- | --- | --- | --- |
| VASP | r2scan+rvv10 (spin) | 500 | As8O20 | 12.287 | 9 | −264.60249 |  | 0.0824 |
| VASP | r2scan+rvv10 | 600 | As8O20 | 12.138 | 6 | −264.63258 | −0.054 | 0.0322 |
| VASP | r2scan+rvv10 | 600 | As8O20 | 12.138 | 18 | −264.64078 | −0.042 | 0.0330 |
| VASP | r2scan+rvv10 (spin) | 500 | W8O24 | 13.453 | 10 | −637.95511 |  | 0.4422 |
| VASP | r2scan+rvv10 | 600 | W8O24 | 12.775 | 6 | −638.16603 | −0.126 | 0.0266 |
| VASP | r2scan+rvv10 | 600 | W8O24 | 12.775 | 26 | −638.22359 | −0.136 | 0.0667 |
| VASP | r2scan+rvv10 (spin) | 500 | Eu2As2O8 | 12.292 | 8 | −181.08066 |  | 0.1109 |
| VASP | r2scan+rvv10 (spin) | 600 | Eu2As2O8 | 12.089 | 8 | −181.11244 | 0.037 | 0.0014 |
| VASP | r2scan+rvv10 (spin) | 600 | Eu2As2O8 | 12.089 | 36 | −181.11246 | −0.032 | 0.0011 |
| VASP | r2scan+rvv10 (spin) | 500 | Eu2As2O8 | 12.089 | 14 | −181.10155 |  | 0.0090 |
| VASP | r2scan+rvv10 (spin) | 500 | Eu2As2O8 | 12.089 | 14 | −181.10125 |  | 0.0091 |
| VASP | r2scan+rvv10 (spin) | 500 | Eu4As4O16 | 12.089 | 20 | −362.19256 |  | 0.0224 |
| VASP | r2scan+rvv10 (spin) | 500 | Eu2As2O8 | 12.089 | 16 | −181.10301 |  | 0.0089 |
| VASP | r2scan+rvv10 (spin) | 600 | Eu2As2O8 | 12.089 | 26 | −181.11252 | −0.092 | 0.0041 |
| VASP | r2scan+rvv10 (spin) | 500 | O8 | 12.975 | 12 | −45.84282 |  | 0.6843 |
| VASP | r2scan+rvv10 (spin) | 600 | O8 | 16.454 | 12 | −46.56325 | 0.070 | 0.0352 |
| VASP | r2scan+rvv10 (spin) | 600 | O8 | 16.393 | 9 | −46.56359 | 0.007 | 0.0042 |
| VASP | r2scan+rvv10 | 500 | O8 | 16.393 | 9 | −40.87265 |  | 0.2181 |
| VASP | r2scan+rvv10 (spin) | 500 | O8 | 16.393 | 9 | −46.54343 |  | 0.1065 |
| VASP | r2scan+rvv10 (spin) | 500 | O8 | 16.393 | 9 | −46.54144 |  | 0.0978 |
| VASP | r2scan+rvv10 (spin) | 500 | O16 | 16.393 | 9 | −93.06973 |  | 0.0946 |
| VASP | r2scan+rvv10 (spin) | 500 | O16 | 16.393 | 10 | −93.08538 |  | 0.0902 |
| VASP | r2scan+rvv10 (spin) | 600 | O8 | 16.393 | 26 | −46.56325 | −0.108 | 0.0045 |
| VASP | r2scan+rvv10 (spin) | 500 | O8 | 12.975 | 24 | −45.84319 |  | 0.6848 |
| VASP | r2scan+rvv10 (spin) | 500 | O8 | 12.975 | 24 | −46.15198 |  | 0.6853 |
| VASP | r2scan+rvv10 (spin) | 500 | O16 | 12.975 | 22 | −92.15458 |  | 0.7489 |
| VASP | r2scan+rvv10 (spin) | 500 | Ti12O22 | 11.303 | 9 | −418.85094 |  | 0.6319 |
| VASP | r2scan+rvv10 (spin) | 600 | Ti12O22 | 11.242 | 9 | −419.09892 | 0.030 | 0.0297 |
| VASP | r2scan+rvv10 | 500 | Ti12O22 | 11.242 | 14 | −418.87464 |  | 0.2488 |
| VASP | r2scan+rvv10 (spin) | 500 | Ti12O22 | 11.242 | 14 | −418.97996 |  | 0.0702 |
| VASP | r2scan+rvv10 (spin) | 500 | Ti12O22 | 11.242 | 14 | −418.98081 |  | 0.0982 |
| VASP | r2scan+rvv10 (spin) | 500 | Ti12O22 | 11.242 | 14 | −418.98082 |  | 0.0890 |
| VASP | r2scan+rvv10 (spin) | 500 | Ti12O22 | 11.242 | 14 | −418.98077 |  | 0.0833 |
| VASP | r2scan+rvv10 (spin) | 500 | Ti12O22 | 11.242 | 14 | −418.97996 |  | 0.0703 |
| VASP | r2scan+rvv10 (spin) | 500 | Ti12O22 | 11.242 | 14 | −418.97996 |  | 0.0708 |
| VASP | r2scan+rvv10 (spin) | 500 | Ti12O22 | 11.242 | 14 | −418.97996 |  | 0.0724 |
| VASP | r2scan+rvv10 (spin) | 600 | Ti12O22 | 11.242 | 48 | −419.09692 | 0.036 | 0.0789 |
| VASP | r2scan+rvv10 (spin) | 500 | Ti4O8 | 10.222 | 16 | −146.40333 |  | 0.0331 |
| VASP | r2scan+rvv10 | 600 | Ti4O8 | 10.145 | 12 | −146.45188 | 0.024 | 0.0081 |
| VASP | r2scan+rvv10 | 600 | Ti4O8 | 10.145 | 39 | −146.45347 | 0.033 | 0.0082 |
| VASP | r2scan+rvv10 (spin) | 500 | Ti8O16 | 10.725 | 8 | −292.72990 |  | 0.1149 |
| VASP | r2scan+rvv10 | 600 | Ti8O16 | 10.644 | 8 | −292.81670 | 0.090 | 0.0225 |
| VASP | r2scan+rvv10 | 600 | Ti8O16 | 10.644 | 24 | −292.81963 | 0.086 | 0.0213 |
| VASP | r2scan+rvv10 (spin) | 500 | Ti2O4 | 10.403 | 15 | −73.14892 |  | 0.0108 |
| VASP | r2scan+rvv10 | 600 | Ti2O4 | 10.331 | 12 | −73.17050 | 0.100 | 0.0048 |
| VASP | r2scan+rvv10 | 600 | Ti2O4 | 10.331 | 42 | −73.17343 | 0.074 | 0.0068 |
| VASP | r2scan+rvv10 (spin) | 500 | Ti2As4O14 | 12.699 | 9 | −206.17476 |  | 0.0539 |
| VASP | r2scan+rvv10 | 600 | Ti2As4O14 | 12.447 | 6 | −206.23181 | −0.013 | 0.0077 |
| VASP | r2scan+rvv10 | 600 | Ti2As4O14 | 12.447 | 32 | −206.23436 | −0.055 | 0.0096 |
| VASP | r2scan+rvv10 (spin) | 500 | O18Ti8Eu2 | 12.980 | 8 | −396.06706 |  | 0.3118 |
| VASP | r2scan+rvv10 (spin) | 600 | O18Ti8Eu2 | 12.835 | 10 | −396.27128 | 0.005 | 0.0318 |
| VASP | r2scan+rvv10 (spin) | 500 | O18Ti8Eu2 | 12.835 | 18 | −396.12893 |  | 0.0390 |
| VASP | r2scan+rvv10 (spin) | 500 | O18Ti8Eu2 | 12.835 | 18 | −396.12892 |  | 0.0381 |
| VASP | r2scan+rvv10 (spin) | 500 | O18Ti8Eu2 | 12.835 | 18 | −396.12732 |  | 0.0273 |
| VASP | r2scan+rvv10 (spin) | 500 | O18Ti8Eu2 | 12.835 | 18 | −396.10642 |  | 0.0761 |
| VASP | r2scan+rvv10 (spin) | 500 | O18Ti8Eu2 | 12.835 | 18 | −396.12895 |  | 0.0371 |
| VASP | r2scan+rvv10 (spin) | 500 | O18Ti8Eu2 | 12.835 | 18 | −396.11436 |  | 0.0281 |
| VASP | r2scan+rvv10 (spin) | 600 | O18Ti8Eu2 | 12.835 | 36 | −396.26479 | 0.062 | 0.0339 |
| VASP | r2scan+rvv10 (spin) | 500 | Ti4As8O28 | 14.087 | 7 | −412.08148 |  | 0.1082 |
| VASP | r2scan+rvv10 | 600 | Ti4As8O28 | 13.171 | 4 | −412.35122 | −0.040 | 0.0204 |
| VASP | r2scan+rvv10 | 600 | Ti4As8O28 | 13.171 | 17 | −412.35888 | −0.021 | 0.0216 |
| VASP | r2scan+rvv10 (spin) | 500 | Ti2W4O16 | 11.801 | 9 | −390.62918 |  | 0.2613 |
| VASP | r2scan+rvv10 | 600 | Ti2W4O16 | 11.573 | 8 | −390.73423 | 0.034 | 0.0118 |
| VASP | r2scan+rvv10 | 600 | Ti2W4O16 | 11.573 | 28 | −390.73457 | 0.007 | 0.0109 |
